# Searches of neighbouring compositions: Na4Li4In5Cu5P6

DFT here is VASP in r²SCAN+rVV10. “The potential” is a learned interatomic potential.

Na2Li2In3Cu2P3, as DFT relaxed it:
Pm; a 6.711, b 4.056, c 16.571, α 90.0, β 96.7, γ 90.0
Na 1b 0.155 0.500 0.006
Na 1b 0.157 0.500 0.487
Na 1b 0.662 0.500 0.550
Na 1a 0.463 0.000 0.104
Li 1b 0.086 0.500 0.667
Li 1a 0.337 0.000 0.610
Li 1b 0.799 0.500 0.113
Li 1a 0.485 0.000 0.292
In 1a 0.798 0.000 0.963
In 1b 0.352 0.500 0.835
In 1a 0.745 0.000 0.710
In 1a 0.050 0.000 0.839
In 1a 0.816 0.000 0.429
In 1b 0.166 0.500 0.231
Cu 1a 0.127 0.000 0.346
Cu 1b 0.524 0.500 0.383
Cu 1b 0.872 0.500 0.328
Cu 1a 0.819 0.000 0.227
P 1b 0.566 0.500 0.977
P 1b 0.488 0.500 0.696
P 1a 0.960 0.000 0.584
P 1a 0.418 0.000 0.438
P 1b 0.598 0.500 0.230
P 1a 0.034 0.000 0.120
Na has 3 to 5 P at 2.80–3.09 Å; Li has 3 or 4 P at 2.43–2.97 Å; In has 0 to 3 P at 2.58–2.90 Å; Cu has 1 or 3 P at 2.32–2.64 Å.

The relaxation of Na2Li2In3Cu2P3 on the coarser k-mesh, printed by the script:
step   energy/eV  volume/Å³  force/(eV/Å)  pressure/GPa  cycles
   1  -267.07646    446.405        0.2814        -0.071      16
   2  -267.05763    455.391        0.2733        -1.089      17
   3  -267.12956    447.856        0.0737         0.036      16
   4  -267.13431    448.436        0.0426        -0.007      15
   5  -267.13594    448.464        0.0146         0.026      23
   6  -267.10733    448.464         0.315        -0.023      17
   7  -267.08681    439.554        0.3332         1.023      15
   8  -267.13892    446.958        0.1373         0.073      18
   9  -267.13703    448.113        0.1489         0.002      15
  10  -267.12743    448.165        0.1971        -0.028      16
  11  -267.14409    447.992         0.024        -0.041      18

VASP's OSZICAR for Na2Li2In3Cu2P3, on the final 8×5×2 k-mesh:
       N       E                     dE             d eps       ncg     rms          rms(c)
DAV:   1    -0.268141695299E+03   -0.26814E+03   -0.61604E+00 13504   0.574E+01    0.105E+01
DAV:   2    -0.267810170339E+03    0.33152E+00   -0.95313E+00 13256   0.578E+01    0.108E+01
DAV:   3    -0.267091491972E+03    0.71868E+00   -0.22191E+00 13752   0.248E+01    0.279E+00
DAV:   4    -0.267132056116E+03   -0.40564E-01   -0.79924E-01 14112   0.994E+00    0.327E+00
DAV:   5    -0.267141624499E+03   -0.95684E-02   -0.29791E-01 13368   0.692E+00    0.237E+00
DAV:   6    -0.267148821565E+03   -0.71971E-02   -0.68535E-02 14504   0.296E+00    0.161E+00
DAV:   7    -0.267154092120E+03   -0.52706E-02   -0.43061E-02 14128   0.311E+00    0.870E-01
DAV:   8    -0.267150815236E+03    0.32769E-02   -0.20627E-02 13488   0.246E+00    0.188E-01
DAV:   9    -0.267151160145E+03   -0.34491E-03   -0.50152E-03 13680   0.686E-01    0.235E-01
DAV:  10    -0.267151250106E+03   -0.89961E-04   -0.15113E-03 13336   0.406E-01    0.180E-01
DAV:  11    -0.267151186856E+03    0.63250E-04   -0.29289E-04 11456   0.180E-01    0.110E-01
DAV:  12    -0.267151135357E+03    0.51499E-04   -0.11352E-04  9632   0.212E-01    0.602E-02
DAV:  13    -0.267151115655E+03    0.19702E-04   -0.95079E-05 10256   0.120E-01    0.553E-02
DAV:  14    -0.267151100283E+03    0.15371E-04   -0.20742E-05  7472   0.836E-02    0.501E-02
DAV:  15    -0.267151090438E+03    0.98449E-05   -0.56227E-06  5744   0.568E-02    0.353E-02
DAV:  16    -0.267151092796E+03   -0.23574E-05   -0.50851E-06  5568   0.502E-02
   1 F= -.26715109E+03 E0= -.26714409E+03  d E =-.140148E-01

Na2Li2In2Cu3P3, as DFT relaxed it:
Pm; a 7.253, b 4.028, c 14.495, α 90.0, β 97.8, γ 90.0
Na 1a 0.766 0.000 0.787
Na 1b 0.105 0.500 0.755
Na 1b 0.343 0.500 0.031
Na 1a 0.733 0.000 0.041
Li 1a 0.956 0.000 0.585
Li 1a 0.122 0.000 0.113
Li 1a 0.174 0.000 0.290
Li 1b 0.653 0.500 0.260
In 1a 0.290 0.000 0.480
In 1a 0.399 0.000 0.862
In 1b 0.641 0.500 0.460
In 1b 0.005 0.500 0.402
Cu 1b 0.936 0.500 0.926
Cu 1a 0.528 0.000 0.354
Cu 1b 0.312 0.500 0.219
Cu 1b 0.448 0.500 0.657
Cu 1a 0.602 0.000 0.603
Cu 1a 0.827 0.000 0.229
P 1b 0.614 0.500 0.907
P 1b 0.767 0.500 0.636
P 1b 0.987 0.500 0.214
P 1a 0.085 0.000 0.930
P 1a 0.297 0.000 0.666
P 1a 0.473 0.000 0.197
Na has 4 or 5 P at 2.80–3.26 Å; Li has 3 or 4 P at 2.50–2.75 Å; In has 1 or 4 P at 2.58–2.83 Å; Cu has 1 or 3 P at 2.25–2.55 Å; In–Cu contacts of 2.60 Å; Cu–Cu contacts of 2.48 Å.

The relaxation of Na2Li2In2Cu3P3 on the coarser k-mesh, printed by the script:
step   energy/eV  volume/Å³  force/(eV/Å)  pressure/GPa  cycles
   1  -486.19628    844.967        0.3079        -0.679      17
   2  -486.16766    828.169        0.3066         0.338      17
   3  -486.30999    840.223        0.0771         0.128      16
   4   -486.3138    841.799        0.0592         0.333      17
   5  -486.30894    846.129        0.0457         -0.28      32
   6  -486.31499     843.63        0.0271        -0.043      20
   7  -486.31529     843.63        0.2301        -0.156      32
   8  -486.31499     843.63        0.0253        -0.171      14
   9  -486.27534    826.859        0.0253         0.848      18
  10  -486.31573    841.567        0.0223         0.218      17
  11  -486.31623    843.119         0.011        -0.119      19
  12  -486.31654     841.73        0.0183         0.024      18
  13  -486.31806     841.73        0.2241         -0.01      18
  14  -486.26688    825.001        0.2314         1.015      16
  15  -486.33362    840.626        0.0299         0.175      14
  16  -486.32988    842.998        0.0532        -0.482      53
  17  -486.33552    840.321        0.0248        -0.105      21
  18  -486.33612    840.306        0.0093         0.198      30
  19  -243.14845    420.153        0.1747             0      13
  20  -243.12401    428.607        0.1697        -0.866      15
  21  -243.15576    420.324        0.0304        -0.009      16
  22  -243.15964    420.324        0.1939         0.069      15
  23  -243.13329    428.781        0.1926        -0.879      15
  24  -243.16518    419.668        0.0344          0.07      15

VASP's OSZICAR for Na2Li2In2Cu3P3, on the final 8×5×3 k-mesh:
       N       E                     dE             d eps       ncg     rms          rms(c)
DAV:   1    -0.243727483019E+03   -0.24373E+03   -0.64361E+00 19065   0.272E+01    0.893E+00
DAV:   2    -0.243642668371E+03    0.84815E-01   -0.82432E+00 17550   0.381E+01    0.838E+00
DAV:   3    -0.243144530291E+03    0.49814E+00   -0.16194E+00 17280   0.181E+01    0.225E+00
DAV:   4    -0.243171836796E+03   -0.27307E-01   -0.40140E-01 21150   0.522E+00    0.212E+00
DAV:   5    -0.243173228025E+03   -0.13912E-02   -0.79329E-02 18360   0.326E+00    0.154E+00
DAV:   6    -0.243176572805E+03   -0.33448E-02   -0.26236E-02 18465   0.246E+00    0.466E-01
DAV:   7    -0.243176123317E+03    0.44949E-03   -0.12720E-02 18690   0.185E+00    0.353E-01
DAV:   8    -0.243175487365E+03    0.63595E-03   -0.53454E-03 17760   0.848E-01    0.158E-01
DAV:   9    -0.243175499314E+03   -0.11949E-04   -0.14372E-03 17940   0.274E-01    0.126E-01
DAV:  10    -0.243175481576E+03    0.17738E-04   -0.17239E-04 16020   0.121E-01    0.954E-02
DAV:  11    -0.243175421695E+03    0.59881E-04   -0.53897E-05 13470   0.108E-01    0.611E-02
DAV:  12    -0.243175379688E+03    0.42006E-04   -0.40441E-05 11445   0.116E-01    0.256E-02
DAV:  13    -0.243175365128E+03    0.14560E-04   -0.71162E-06  7290   0.432E-02    0.183E-02
DAV:  14    -0.243175362825E+03    0.23038E-05   -0.31165E-06  7200   0.415E-02
   1 F= -.24317536E+03 E0= -.24316519E+03  d E =-.203526E-01

In7Cu10, as DFT relaxed it:
C2/m; a 13.775, b 11.808, c 6.633, α 90.0, β 90.9, γ 90.0
In 8j 0.845 0.725 0.386
In 4i 0.035 0.500 0.282
In 8j 0.069 0.226 0.196
In 4i 0.737 0.500 0.067
In 4i 0.666 0.500 0.499
Cu 8j 0.107 0.890 0.846
Cu 8j 0.095 0.388 0.940
Cu 4h 0.000 0.889 0.500
Cu 8j 0.204 0.387 0.275
Cu 4i 0.451 0.500 0.833
Cu 4e 0.750 0.750 0.000
Cu 4i 0.149 0.500 0.607
In has 9 to 11 neighbours at 2.58–3.19 Å; Cu has 10 to 12 neighbours at 2.51–3.08 Å.

The relaxation of In7Cu10 on the coarser k-mesh, printed by the script:
step   energy/eV  volume/Å³  force/(eV/Å)  pressure/GPa  cycles
   1  -523.99543    545.355         0.105         -1.06      13
   2  -524.03176    539.444         0.017        -0.118      15
   3  -524.03129    538.738        0.0068         0.222      17
   4  -524.03207    539.337        0.0076        -0.022      18

VASP's OSZICAR for In7Cu10, on the final 5×4×4 k-mesh:
       N       E                     dE             d eps       ncg     rms          rms(c)
DAV:   1    -0.524559060922E+03   -0.52456E+03   -0.97097E+00 22656   0.213E+01    0.104E+01
DAV:   2    -0.524383795347E+03    0.17527E+00   -0.72865E+00 23168   0.266E+01    0.713E+00
DAV:   3    -0.524090074671E+03    0.29372E+00   -0.14977E+00 21264   0.143E+01    0.286E+00
DAV:   4    -0.524103163961E+03   -0.13089E-01   -0.18408E-01 23176   0.496E+00    0.253E+00
DAV:   5    -0.524110052982E+03   -0.68890E-02   -0.66219E-02 22336   0.339E+00    0.536E-01
DAV:   6    -0.524108931245E+03    0.11217E-02   -0.11471E-02 23072   0.209E+00    0.337E-01
DAV:   7    -0.524109176126E+03   -0.24488E-03   -0.54018E-03 23608   0.758E-01    0.288E-01
DAV:   8    -0.524109191106E+03   -0.14980E-04   -0.14073E-03 25112   0.359E-01    0.142E-01
DAV:   9    -0.524109220497E+03   -0.29391E-04   -0.56152E-04 20448   0.340E-01    0.888E-02
DAV:  10    -0.524109225190E+03   -0.46928E-05   -0.16047E-04 18000   0.146E-01    0.510E-02
DAV:  11    -0.524109223403E+03    0.17869E-05   -0.42606E-05 12448   0.639E-02
   1 F= -.52410922E+03 E0= -.52409334E+03  d E =-.317731E-01

The lowest states of the two searches for Na5Li5In7Cu7P8, in the potential:
group  atoms  Å³/atom  meV/atom
P1        64    18.63       0.0
P1        64    18.60       0.7
P1        32    18.55       1.6
P1        64    18.69       1.9
P1        32    18.55       2.0
P1        64    18.77       2.2
P1        32    19.14       2.4
P1        64    18.44       2.8
P1        64    18.61       4.5
P1        64    18.30       4.6
P1        64    18.35       5.4
P1        32    18.65       9.6

The lowest of them:
P1; a 8.033, b 10.837, c 14.583, α 101.8, β 98.9, γ 101.5
Na 0.567 0.092 0.932
Na 0.810 0.954 0.475
Na 0.116 0.867 0.613
Na 0.814 0.803 0.234
Na 0.895 0.192 0.307
Na 0.555 0.575 0.406
Na 0.833 0.478 0.965
Na 0.100 0.366 0.088
Na 0.804 0.314 0.714
Na 0.896 0.703 0.804
Li 0.175 0.049 0.968
Li 0.235 0.070 0.513
Li 0.916 0.662 0.407
Li 0.514 0.402 0.209
Li 0.505 0.046 0.739
Li 0.151 0.497 0.434
Li 0.251 0.592 0.021
Li 0.894 0.173 0.884
Li 0.428 0.776 0.752
Li 0.405 0.237 0.663
In 0.593 0.982 0.105
In 0.393 0.838 0.477
In 0.297 0.273 0.413
In 0.189 0.146 0.189
In 0.502 0.996 0.285
In 0.031 0.291 0.534
In 0.623 0.203 0.461
In 0.568 0.484 0.599
In 0.411 0.348 0.979
In 0.284 0.802 0.930
In 0.116 0.563 0.653
In 0.508 0.503 0.793
In 0.050 0.826 0.065
In 0.617 0.714 0.976
Cu 0.818 0.438 0.469
Cu 0.180 0.017 0.319
Cu 0.210 0.780 0.277
Cu 0.258 0.160 0.798
Cu 0.994 0.963 0.793
Cu 0.798 0.036 0.676
Cu 0.678 0.770 0.654
Cu 0.822 0.937 0.960
Cu 0.208 0.559 0.835
Cu 0.157 0.340 0.736
Cu 0.353 0.607 0.207
Cu 0.066 0.521 0.264
Cu 0.793 0.536 0.176
Cu 0.732 0.273 0.158
P 0.091 0.869 0.404
P 0.553 0.068 0.583
P 0.849 0.644 0.577
P 0.261 0.943 0.809
P 0.527 0.783 0.330
P 0.065 0.132 0.642
P 0.376 0.660 0.574
P 0.720 0.930 0.798
P 0.115 0.378 0.895
P 0.543 0.570 0.099
P 0.886 0.134 0.077
P 0.268 0.405 0.285
P 0.559 0.288 0.836
P 0.059 0.628 0.137
P 0.429 0.185 0.090
P 0.811 0.437 0.306
Na has 2 to 5 P at 2.71–3.50 Å; Li has 2 to 4 P at 2.38–2.94 Å; In has 1 to 4 P at 2.55–2.80 Å; Cu has 1 to 4 P at 2.18–2.69 Å; In–Cu contacts of 2.58 Å; Cu–Cu contacts of 2.41–2.51 Å.

The lowest states of the two searches for Na3Li3In3Cu3P4, in the potential:
group  atoms  Å³/atom  meV/atom
P1        32    18.69       0.0
P1        32    18.54       1.6
P1        32    18.83       2.3
Pm        16    18.37       2.7
P1        16    18.61       3.2
Pm        16    18.68       5.1
P1        32    18.50       5.8
Pm        16    18.30       6.4
Cm        32    18.85      14.6
Pm        16    18.39      15.6
Cm        32    18.63      16.0
Pm        16    18.70      16.6

The lowest of them:
P1; a 8.065, b 9.103, c 9.871, α 88.8, β 68.0, γ 64.5
Na 0.548 0.131 0.743
Na 0.556 0.976 0.419
Na 0.525 0.801 0.116
Na 0.094 0.128 0.742
Na 0.029 0.969 0.444
Na 0.035 0.802 0.118
Li 0.926 0.345 0.323
Li 0.673 0.597 0.542
Li 0.390 0.495 0.721
Li 0.674 0.429 0.168
Li 0.173 0.604 0.543
Li 0.909 0.497 0.706
In 0.160 0.134 0.041
In 0.436 0.810 0.825
In 0.691 0.112 0.039
In 0.007 0.491 0.971
In 0.933 0.801 0.828
In 0.334 0.426 0.067
Cu 0.677 0.334 0.848
Cu 0.460 0.671 0.396
Cu 0.621 0.284 0.469
Cu 0.372 0.363 0.338
Cu 0.964 0.657 0.388
Cu 0.127 0.261 0.475
P 0.826 0.140 0.232
P 0.799 0.311 0.601
P 0.783 0.629 0.266
P 0.282 0.784 0.644
P 0.322 0.153 0.223
P 0.299 0.316 0.593
P 0.286 0.631 0.273
P 0.782 0.787 0.637
Na has 3 to 6 P at 2.79–3.52 Å; Li has 3 or 4 P at 2.48–2.74 Å; In has 1 or 2 P at 2.58–2.91 Å; Cu has 1 or 3 P at 2.24–2.49 Å; In–Cu contacts of 2.57 Å; Cu–Cu contacts of 2.48 Å.

The lowest states of the two searches for Na4Li5In6Cu6P7, in the potential:
group  atoms  Å³/atom  meV/atom
P1        56    19.09       0.0
P1        56    19.21       0.9
P1        28    19.17       1.6
P1        56    18.89       1.7
P1        28    18.95       1.9
P1        56    19.06       2.6
P1        28    18.91       6.8
P1        28    19.47      12.1
P1        56    18.55      12.4
P1        56    18.83      13.6
P1        56    18.96      15.2
P1        28    18.48      15.3

The lowest of them:
P1; a 8.225, b 11.290, c 13.052, α 112.1, β 96.5, γ 102.7
Na 0.717 0.506 0.415
Na 0.964 0.225 0.077
Na 0.117 0.554 0.319
Na 0.492 0.682 0.262
Na 0.027 0.219 0.798
Na 0.506 0.727 0.546
Na 0.632 0.058 0.817
Na 0.198 0.008 0.899
Li 0.854 0.352 0.627
Li 0.062 0.806 0.019
Li 0.669 0.379 0.134
Li 0.999 0.500 0.881
Li 0.649 0.284 0.748
Li 0.383 0.881 0.166
Li 0.401 0.130 0.149
Li 0.208 0.860 0.632
Li 0.550 0.978 0.408
Li 0.130 0.784 0.244
In 0.404 0.577 0.924
In 0.001 0.679 0.750
In 0.554 0.927 0.001
In 0.381 0.690 0.751
In 0.460 0.325 0.920
In 0.765 0.728 0.110
In 0.919 0.084 0.440
In 0.479 0.221 0.408
In 0.059 0.441 0.506
In 0.784 0.213 0.287
In 0.976 0.830 0.434
In 0.284 0.232 0.607
Cu 0.499 0.464 0.596
Cu 0.706 0.720 0.884
Cu 0.351 0.381 0.251
Cu 0.234 0.456 0.078
Cu 0.948 0.543 0.091
Cu 0.703 0.516 0.919
Cu 0.913 0.994 0.150
Cu 0.136 0.213 0.334
Cu 0.827 0.866 0.767
Cu 0.826 0.953 0.614
Cu 0.454 0.040 0.590
Cu 0.222 0.020 0.409
P 0.856 0.946 0.952
P 0.319 0.277 0.068
P 0.820 0.623 0.253
P 0.791 0.340 0.951
P 0.216 0.648 0.072
P 0.180 0.436 0.712
P 0.713 0.517 0.741
P 0.339 0.434 0.429
P 0.868 0.758 0.590
P 0.317 0.114 0.741
P 0.299 0.838 0.441
P 0.746 0.122 0.602
P 0.683 0.940 0.237
P 0.188 0.014 0.226
Na has 3 or 4 P at 2.78–3.33 Å; Li has 2 to 4 P at 2.39–2.89 Å; In has 1 to 3 P at 2.53–3.09 Å; Cu has 2 or 3 P at 2.18–2.45 Å; Cu–Cu contacts of 2.50 Å; In–Cu contacts of 2.60 Å.

The lowest states of the two searches for Na5Li4In6Cu6P7, in the potential:
group  atoms  Å³/atom  meV/atom
P1        28    19.51       0.0
P1        56    19.52       1.5
P1        56    19.43       2.1
P1        28    19.61       2.5
P1        56    19.57       2.8
P1        56    19.23       3.0
P1        56    19.49       4.3
P1        56    19.46       4.5
P1        28    19.43       4.6
P1        56    19.55       4.6
P1        56    19.63       5.3
P1        56    18.85       5.5

The lowest of them:
P1; a 7.257, b 8.205, c 9.632, α 98.0, β 102.8, γ 97.3
Na 0.761 0.011 0.171
Na 0.826 0.592 0.126
Na 0.137 0.617 0.910
Na 0.709 0.832 0.796
Na 0.621 0.181 0.488
Li 0.327 0.500 0.570
Li 0.376 0.901 0.526
Li 0.670 0.540 0.436
Li 0.956 0.360 0.371
In 0.454 0.738 0.231
In 0.038 0.246 0.998
In 0.265 0.976 0.837
In 0.617 0.224 0.930
In 0.160 0.254 0.702
In 0.041 0.741 0.590
Cu 0.405 0.434 0.059
Cu 0.708 0.455 0.759
Cu 0.284 0.389 0.282
Cu 0.963 0.014 0.460
Cu 0.344 0.101 0.161
Cu 0.156 0.897 0.276
P 0.062 0.928 0.032
P 0.458 0.496 0.840
P 0.915 0.450 0.627
P 0.219 0.170 0.425
P 0.710 0.852 0.493
P 0.169 0.640 0.359
P 0.602 0.309 0.221
Na has 2 to 4 P at 2.81–3.40 Å; Li has 3 or 4 P at 2.51–2.80 Å; In has 1 to 3 P at 2.55–2.82 Å; Cu has 2 or 3 P at 2.17–2.64 Å.

The lowest states of the two searches for Na2Li2In2Cu3P3, in the potential:
group  atoms  Å³/atom  meV/atom
Pm        48    17.60       0.0
P1        24    16.49       2.7
P1        24    17.15       3.5
Cm        24    18.34       5.2
P1        24    17.77       5.5
P1        24    16.52       5.9
P1        24    16.75       6.5
Cm        24    18.07       7.7
P1        24    18.36       8.1
P1        24    17.91       8.9
P1        24    17.78      10.2
Cm        24    18.23      10.6

The lowest of them:
Pc; a 7.274, b 4.061, c 28.873, α 90.0, β 97.8, γ 90.0
Na 2a 0.767 0.001 0.893
Na 2a 0.105 0.500 0.877
Na 2a 0.342 0.500 0.516
Na 2a 0.730 0.000 0.520
Li 2a 0.956 0.000 0.793
Li 2a 0.124 0.000 0.556
Li 2a 0.174 0.999 0.645
Li 2a 0.654 0.499 0.629
In 2a 0.289 0.999 0.740
In 2a 0.396 0.000 0.930
In 2a 0.644 0.500 0.731
In 2a 0.007 0.499 0.701
Cu 2a 0.936 0.501 0.963
Cu 2a 0.529 0.000 0.677
Cu 2a 0.314 0.499 0.611
Cu 2a 0.450 0.501 0.830
Cu 2a 0.602 0.000 0.801
Cu 2a 0.826 0.999 0.615
P 2a 0.608 0.501 0.952
P 2a 0.769 0.501 0.819
P 2a 0.988 0.499 0.607
P 2a 0.087 0.001 0.965
P 2a 0.293 0.000 0.833
P 2a 0.474 0.999 0.598
Na has 4 or 5 P at 2.78–3.27 Å; Li has 3 or 4 P at 2.51–2.76 Å; In has 1 or 4 P at 2.57–2.81 Å; Cu has 1 or 3 P at 2.27–2.54 Å.

The lowest states of the two searches for Na2Li2In3Cu2P3, in the potential:
group  atoms  Å³/atom  meV/atom
Pm        24    18.60       0.0
Pm        24    18.79      12.8
P1        24    18.62      20.1
P1        48    18.81      20.1
P1        48    18.80      20.8
Pm        24    18.91      20.9
Cm        12    19.21      23.5
P1        24    19.83      29.4
P1        24    19.09      33.1
P1        48    19.24      33.4
P1        24    19.38      35.6
P1        24    19.18      37.5

The lowest of them:
Pm; a 6.671, b 4.070, c 16.555, α 90.0, β 96.8, γ 90.0
Na 1b 0.158 0.500 0.006
Na 1b 0.154 0.500 0.488
Na 1b 0.662 0.500 0.550
Na 1a 0.464 0.000 0.103
Li 1b 0.087 0.500 0.667
Li 1a 0.339 0.000 0.610
Li 1b 0.799 0.500 0.114
Li 1a 0.491 0.000 0.292
In 1a 0.802 0.000 0.963
In 1b 0.354 0.500 0.835
In 1a 0.747 0.000 0.710
In 1a 0.052 0.000 0.839
In 1a 0.813 0.000 0.429
In 1b 0.167 0.500 0.230
Cu 1a 0.129 0.000 0.347
Cu 1b 0.505 0.500 0.381
Cu 1b 0.868 0.500 0.329
Cu 1a 0.821 0.000 0.227
P 1b 0.570 0.500 0.976
P 1b 0.491 0.500 0.696
P 1a 0.961 0.000 0.585
P 1a 0.420 0.000 0.442
P 1b 0.587 0.500 0.228
P 1a 0.035 0.000 0.119
Na has 3 to 5 P at 2.79–3.08 Å; Li has 3 or 4 P at 2.42–2.90 Å; In has 0 to 3 P at 2.57–2.85 Å; Cu has 1 or 3 P at 2.35–2.66 Å.
